# A search for the easiest hydrolysis for S1: LiGaPdI4

Its self-consistent runs, the preliminary ones and those for corrections included. Energies and band edges depend on the cutoff and k-points, and different programs and functionals share no zero
| Program | Functional | Cutoff (eV) | Cell | Å³/atom | k-points | Energy (eV) | Pressure (GPa) | Largest force (eV/Å) |
| --- | --- | --- | --- | --- | --- | --- | --- | --- |
| VASP | r2scan+rvv10 (spin) | 500 | Ga4Pd8 | 14.585 | 12 | −220.20502 |  | 0.1145 |
| VASP | r2scan+rvv10 | 600 | Ga4Pd8 | 14.441 | 16 | −220.30034 | 0.067 | 0.0079 |
| VASP | r2scan+rvv10 (spin) | 500 | Ga4Pd8 | 14.441 | 36 | −220.22073 |  | 0.0338 |
| VASP | r2scan+rvv10 | 500 | Ga4Pd8 | 14.441 | 36 | −220.22073 |  | 0.0338 |
| VASP | r2scan+rvv10 | 600 | Ga4Pd8 | 14.441 | 60 | −220.30290 | −0.013 | 0.0335 |
| VASP | r2scan+rvv10 (spin) | 500 | Li1I1 | 26.575 | 10 | −31.13830 |  | 0.0000 |
| VASP | r2scan+rvv10 | 600 | Li1I1 | 26.802 | 8 | −31.13117 | −0.007 | 0.0000 |
| VASP | r2scan+rvv10 | 600 | Li1I1 | 26.802 | 20 | −31.14551 | −0.154 | 0.0000 |
| VASP | r2scan+rvv10 (spin) | 500 | Li4Ga4I16 | 39.202 | 5 | −469.68054 |  | 0.0755 |
| VASP | r2scan+rvv10 | 600 | Li4Ga4I16 | 36.425 | 3 | −469.87655 | −0.031 | 0.0133 |
| VASP | r2scan+rvv10 | 600 | Li4Ga4I16 | 36.425 | 11 | −469.93204 | −0.075 | 0.0184 |
| VASP | r2scan+rvv10 | 600 | O1H2 | 650.000 | 1 | −15.06425 | −0.002 | 0.0013 |
| VASP | r2scan+rvv10 | 600 | O1H2 | 650.000 | 1 | −15.06426 | −0.002 | 0.0012 |
| VASP | r2scan+rvv10 | 600 | H1I1 | 975.000 | 1 | −27.42245 | 0.003 | 0.0047 |
| VASP | r2scan+rvv10 | 600 | H1I1 | 975.000 | 1 | −27.42405 | −0.000 | 0.0124 |
| VASP | r2scan+rvv10 (spin) | 500 | Ga4H12O12 | 7.406 | 6 | −195.26526 |  | 0.1107 |
| VASP | r2scan+rvv10 | 600 | Ga4H12O12 | 7.312 | 6 | −195.34768 | 0.016 | 0.0227 |
| VASP | r2scan+rvv10 | 600 | Ga4H12O12 | 7.312 | 23 | −195.34684 | 0.016 | 0.0226 |
| VASP | r2scan+rvv10 (spin) | 500 | Ga3Pd7 | 14.640 | 13 | −186.20859 |  | 0.1331 |
| VASP | r2scan+rvv10 | 600 | Ga3Pd7 | 14.500 | 21 | −186.36250 | 0.055 | 0.0133 |
| VASP | r2scan+rvv10 (spin) | 500 | Ga3Pd7 | 14.500 | 58 | −186.30782 |  | 0.0436 |
| VASP | r2scan+rvv10 | 500 | Ga3Pd7 | 14.500 | 58 | −186.30782 |  | 0.0394 |
| VASP | r2scan+rvv10 | 600 | Ga3Pd7 | 14.500 | 104 | −186.39484 | 0.054 | 0.0449 |
